# A search for the first reaction for F1-1: Ce2CuSi3S9F

Its self-consistent runs, the preliminary ones and those for corrections included. Energies and band edges depend on the program, functional, cutoff and k-points. VASP's pressures are less well converged than its energies
| Program | Functional | Cutoff (eV) | Cell | Å³/atom | k-points | Energy (eV) | Pressure (GPa) | Largest force (eV/Å) |
| --- | --- | --- | --- | --- | --- | --- | --- | --- |
| VASP | r2scan+rvv10 (spin) | 500 | Cu16Si4 | 11.700 | 4 | −205.63781 |  | 0.0251 |
| VASP | r2scan+rvv10 | 600 | Cu16Si4 | 11.543 | 6 | −205.21477 | 0.151 | 0.0025 |
| VASP | r2scan+rvv10 (spin) | 500 | Cu16Si4 | 11.543 | 11 | −205.45638 |  | 0.2121 |
| VASP | r2scan+rvv10 | 500 | Cu16Si4 | 11.543 | 11 | −205.45639 |  | 0.2121 |
| VASP | r2scan+rvv10 | 600 | Cu16Si4 | 11.543 | 22 | −205.35498 | −0.028 | 0.1921 |
| VASP | r2scan+rvv10 (spin) | 500 | Si4S8 | 24.853 | 9 | −106.35600 |  | 0.0833 |
| VASP | r2scan+rvv10 | 600 | Si4S8 | 22.899 | 6 | −106.43515 | 0.018 | 0.0068 |
| VASP | r2scan+rvv10 | 600 | Si4S8 | 22.821 | 7 | −106.44437 | 0.019 | 0.0027 |
| VASP | r2scan+rvv10 | 600 | Si4S8 | 22.821 | 28 | −106.44898 | 0.081 | 0.0061 |
| VASP | r2scan+rvv10 (spin) | 500 | Cu5Si2S7 | 17.419 | 11 | −132.75445 |  | 0.1112 |
| VASP | r2scan+rvv10 | 600 | Cu5Si2S7 | 17.182 | 12 | −132.78664 | 0.004 | 0.0155 |
| VASP | r2scan+rvv10 (spin) | 500 | Cu5Si2S7 | 17.182 | 35 | −132.77059 |  | 0.0468 |
| VASP | r2scan+rvv10 | 500 | Cu5Si2S7 | 17.182 | 35 | −132.77059 |  | 0.0463 |
| VASP | r2scan+rvv10 | 600 | Cu5Si2S7 | 17.182 | 58 | −132.75228 | 0.090 | 0.0596 |
| VASP | r2scan+rvv10 (spin) | 500 | Ce6Si2Cu2S14 | 22.105 | 6 | −375.72164 |  | 0.1084 |
| VASP | r2scan+rvv10 (spin) | 600 | Ce6Si2Cu2S14 | 21.690 | 6 | −375.81417 | −0.012 | 0.0063 |
| VASP | r2scan+rvv10 (spin) | 600 | Ce6Si2Cu2S14 | 21.690 | 16 | −375.81112 | 0.152 | 0.0043 |
| VASP | r2scan+rvv10 | 500 | Ce6Si2Cu2S14 | 21.690 | 9 | −372.20827 |  | 0.2024 |
| VASP | r2scan+rvv10 (spin) | 500 | Ce6Si2Cu2S14 | 21.690 | 9 | −375.77816 |  | 0.0119 |
| VASP | r2scan+rvv10 (spin) | 500 | Ce6Si2Cu2S14 | 21.690 | 9 | −375.77586 |  | 0.0332 |
| VASP | r2scan+rvv10 (spin) | 500 | Ce6Si2Cu2S14 | 21.690 | 15 | −375.77693 |  | 0.0307 |
| VASP | r2scan+rvv10 (spin) | 600 | Ce6Si2Cu2S14 | 21.690 | 9 | −375.80695 | 0.113 | 0.0061 |
| VASP | r2scan+rvv10 (spin) | 500 | Si2S4 | 27.699 | 11 | −53.10317 |  | 0.0246 |
| VASP | r2scan+rvv10 | 600 | Si2S4 | 24.279 | 8 | −53.18074 | 0.004 | 0.0025 |
| VASP | r2scan+rvv10 | 600 | Si2S4 | 24.246 | 8 | −53.18081 | 0.006 | 0.0011 |
| VASP | r2scan+rvv10 | 600 | Si2S4 | 24.246 | 30 | −53.17896 | 0.072 | 0.0045 |
| VASP | r2scan+rvv10 (spin) | 500 | Si4Cu10S14 | 17.481 | 6 | −265.29824 |  | 0.1703 |
| VASP | r2scan+rvv10 | 600 | Si4Cu10S14 | 17.214 | 11 | −265.29843 | 0.005 | 0.0203 |
| VASP | r2scan+rvv10 (spin) | 500 | Si4Cu10S14 | 17.214 | 18 | −265.31546 |  | 0.0292 |
| VASP | r2scan+rvv10 | 500 | Si4Cu10S14 | 17.214 | 18 | −265.31547 |  | 0.0284 |
| VASP | r2scan+rvv10 | 600 | Si4Cu10S14 | 17.214 | 36 | −265.28272 | 0.033 | 0.0246 |
| VASP | r2scan+rvv10 (spin) | 500 | C32S16 | 20.106 | 4 | −423.99123 |  | 0.1295 |
| VASP | r2scan+rvv10 | 600 | C32S16 | 14.398 | 4 | −425.92725 | 0.763 | 0.1693 |
| VASP | r2scan+rvv10 | 600 | C32S16 | 14.599 | 4 | −425.97216 | −0.027 | 0.0205 |
| VASP | r2scan+rvv10 | 600 | C32S16 | 14.599 | 15 | −425.98060 | −0.077 | 0.0215 |
| VASP | r2scan+rvv10 (spin) | 500 | Si8C8 | 10.349 | 7 | −153.65641 |  | 0.0228 |
| VASP | r2scan+rvv10 | 600 | Si8C8 | 10.296 | 5 | −153.57508 | 0.012 | 0.0018 |
| VASP | r2scan+rvv10 | 600 | Si8C8 | 10.296 | 28 | −153.70721 | −0.020 | 0.0181 |
| VASP | r2scan+rvv10 (spin) | 500 | Cu3Si1S4 | 17.395 | 8 | −76.10761 |  | 0.1190 |
| VASP | r2scan+rvv10 | 600 | Cu3Si1S4 | 17.201 | 12 | −76.01543 | 0.013 | 0.0098 |
| VASP | r2scan+rvv10 (spin) | 500 | Cu3Si1S4 | 17.201 | 27 | −76.01152 |  | 0.0584 |
| VASP | r2scan+rvv10 | 500 | Cu3Si1S4 | 17.201 | 27 | −76.01152 |  | 0.0598 |
| VASP | r2scan+rvv10 | 600 | Cu3Si1S4 | 17.201 | 48 | −76.00101 | 0.069 | 0.0548 |
| VASP | r2scan+rvv10 (spin) | 500 | Si1C1 | 10.343 | 16 | −19.20202 |  | 0.0000 |
| VASP | r2scan+rvv10 | 600 | Si1C1 | 10.300 | 10 | −19.17988 | 0.014 | 0.0000 |
| VASP | r2scan+rvv10 | 600 | Si1C1 | 10.300 | 47 | −19.21317 | −0.073 | 0.0000 |
| VASP | r2scan+rvv10 (spin) | 500 | Si12S24 | 23.171 | 4 | −318.92089 |  | 0.1266 |
| VASP | r2scan+rvv10 | 600 | Si12S24 | 21.969 | 3 | −319.08913 | 0.012 | 0.0036 |
| VASP | r2scan+rvv10 | 600 | Si12S24 | 21.969 | 12 | −319.13058 | 0.066 | 0.0112 |
| VASP | r2scan+rvv10 (spin) | 500 | Ce6Cu1Si2S14 | 22.643 | 6 | −364.36941 |  | 0.1821 |
| VASP | r2scan+rvv10 (spin) | 600 | Ce6Cu1Si2S14 | 21.913 | 6 | −364.53010 | −0.039 | 0.0182 |
| VASP | r2scan+rvv10 | 500 | Ce6Cu1Si2S14 | 21.913 | 16 | −361.90749 |  | 0.2793 |
| VASP | r2scan+rvv10 (spin) | 500 | Ce6Cu1Si2S14 | 21.913 | 16 | −364.44093 |  | 0.0680 |
| VASP | r2scan+rvv10 (spin) | 500 | Ce6Cu1Si2S14 | 21.913 | 16 | −364.41440 |  | 0.0699 |
| VASP | r2scan+rvv10 (spin) | 500 | Ce6Cu1Si2S14 | 21.913 | 40 | −364.46751 |  | 0.0404 |
